# Excerpts of the magnetic runs: Fe5Pd4O2F14 (part 5 of 5)

These runs are our DFT code's, and start from VASP's structure. Unless another functional is named they are based on r²SCAN, with a Hubbard U where the polymorph has one.

The nominal charges in Fe5Pd4O2F14 are Fe +2, Pd +2, O -2 and F -1.

Occupation-matrix control in r²SCAN+U, polymorph S7, Pd with 9 electrons on four of the cell's eight Pd ions, over which the whole cell's energy is shared, while the others start as they last ended: 5 of 5 starts converged (the shell has 5 high-spin fillings), and the lowest 5 are listed. Heights are counted from the state that the search began with, which lies below them all
start                                  above lowest (eV an ion)  gap (eV)  moments (μB)
↑ z2 xz yz x2-y2 xy, ↓ z2 yz x2-y2 xy  0.0084                    0.00      O |m| 0.11 to 0.14 F |m| 0.06 to 0.13 Fe |m| 3.97 to 4.18 Pd |m| 0.05 to 0.39
↑ z2 xz yz x2-y2 xy, ↓ z2 xz yz xy     0.0085                    0.00      O |m| 0.11 to 0.14 F |m| 0.06 to 0.13 Fe |m| 3.97 to 4.18 Pd |m| 0.05 to 0.39
↑ z2 xz yz x2-y2 xy, ↓ z2 xz yz x2-y2  0.0085                    0.00      O |m| 0.11 to 0.14 F |m| 0.06 to 0.13 Fe |m| 3.97 to 4.18 Pd |m| 0.05 to 0.39
↑ z2 xz yz x2-y2 xy, ↓ z2 xz x2-y2 xy  0.0241                    0.00      O |m| 0.12 to 0.14 F |m| 0.07 to 0.13 Fe |m| 4.00 to 4.18 Pd |m| 0.13 to 0.32
↑ z2 xz yz x2-y2 xy, ↓ xz yz x2-y2 xy  0.0242                    0.00      O |m| 0.12 to 0.14 F |m| 0.07 to 0.13 Fe |m| 4.00 to 4.18 Pd |m| 0.13 to 0.32

Occupation-matrix control in r²SCAN+U, polymorph S7, Pd with 8 electrons on four of the cell's eight Pd ions, over which the whole cell's energy is shared, while the others start as they last ended: 12 of 12 starts converged (the shell has 10 high-spin fillings), and the lowest 10 are listed. Heights are counted from the state that the search began with, which lies below them all
start                               above lowest (eV an ion)  gap (eV)  moments (μB)
↑ z2 xz yz x2-y2 xy, ↓ yz x2-y2 xy  0.0199                    0.00      O |m| 0.11 to 0.13 F |m| 0.06 to 0.13 Fe |m| 3.99 to 4.18 Pd |m| 0.07 to 0.32
↑ z2 xz yz x2-y2 xy, ↓ xz x2-y2 xy  0.0199                    0.00      O |m| 0.11 to 0.13 F |m| 0.06 to 0.13 Fe |m| 3.99 to 4.18 Pd |m| 0.07 to 0.32
↑ z2 xz yz x2-y2 xy, ↓ xz yz xy     0.0199                    0.00      O |m| 0.11 to 0.13 F |m| 0.06 to 0.13 Fe |m| 3.99 to 4.18 Pd |m| 0.07 to 0.32
↑ z2 xz yz x2-y2 xy, ↓ z2 x2-y2 xy  0.0199                    0.00      O |m| 0.11 to 0.13 F |m| 0.06 to 0.13 Fe |m| 3.99 to 4.18 Pd |m| 0.07 to 0.32
↑ z2 xz yz x2-y2 xy, ↓ z2 xz yz     0.0199                    0.00      O |m| 0.11 to 0.13 F |m| 0.06 to 0.13 Fe |m| 3.99 to 4.18 Pd |m| 0.07 to 0.32
↑ z2 xz yz x2-y2 xy, ↓ xz yz x2-y2  0.0208                    0.00      O |m| 0.11 to 0.13 F |m| 0.06 to 0.13 Fe |m| 3.99 to 4.18 Pd |m| 0.07 to 0.32
↑ xz yz x2-y2 xy, ↓ xz yz x2-y2 xy  0.0208                    0.00      O |m| 0.11 to 0.13 F |m| 0.06 to 0.13 Fe |m| 3.99 to 4.18 Pd |m| 0.07 to 0.32
↑ z2 xz yz x2-y2 xy, ↓ z2 xz xy     0.0212                    0.00      O |m| 0.11 to 0.13 F |m| 0.06 to 0.13 Fe |m| 3.99 to 4.18 Pd |m| 0.07 to 0.32
↑ z2 xz yz x2-y2 xy, ↓ z2 xz x2-y2  0.0266                    0.00      O |m| 0.11 to 0.13 F |m| 0.06 to 0.13 Fe |m| 3.98 to 4.18 Pd |m| 0.05 to 0.32
↑ z2 xz yz x2-y2 xy, ↓ z2 yz x2-y2  0.0269                    0.00      O |m| 0.11 to 0.13 F |m| 0.06 to 0.13 Fe |m| 3.98 to 4.18 Pd |m| 0.05 to 0.32

U-ramping in r²SCAN+U, polymorph S7
share of U  E (eV)         gap (eV)
0           -125697.33258  0.0
0.1         -125694.39909  0.0
0.2         -125691.52653  0.0
0.4         -125685.97094  0.0
0.6         -125680.65612  0.0
0.8         -125675.59154  0.0
1           -125670.80444  0.0

The routes to the ground state at that U, polymorph S7. Each is named for its start, which the run is free to leave. The fillings tried have the nominal charge's count of electrons, or one within an electron of it. Where none of them beat the state that the search began with, an element's lowest filling is that state's
route                          E (eV)         gap (eV)  moments (μB)
lowest of all                  -125670.80801  0.0       O +0.11,+0.12,+0.11,+0.12 F |m| 0.06 to 0.13 Fe |m| 3.97 to 4.18 Pd -0.09,-0.05,-0.05,-0.39,-0.32,+0.29,-0.05,+0.25
each element's lowest filling  -125670.74028  0.0       O +0.11,+0.13,+0.12,+0.11 F |m| 0.06 to 0.13 Fe |m| 3.98 to 4.18 Pd -0.09,-0.16,-0.06,+0.21,-0.31,+0.32,-0.18,+0.25
Our code's search              -125670.80768  0.0       O +0.11,+0.12,+0.11,+0.12 F |m| 0.06 to 0.13 Fe |m| 3.97 to 4.18 Pd -0.09,-0.05,-0.05,-0.39,-0.31,+0.29,-0.05,+0.25
U-ramping                      -125670.80444  0.0       O +0.11,+0.12,+0.11,+0.12 F |m| 0.06 to 0.13 Fe |m| 3.96 to 4.18 Pd -0.09,-0.05,-0.05,-0.39,-0.32,+0.29,-0.05,+0.25

Unlike fillings after relaxation of the cell and atoms in r²SCAN+U+D4, polymorph S7. The spin orders are calculated on filling 2
state      atoms  volume (Å³ an atom)  space group  E (eV)         gap (eV)  moments (μB)
filling 1  50     14.352               P1           -125674.94775  0.0       O +0.10,+0.13,+0.13,+0.10 F |m| 0.11 to 0.13 Fe |m| 3.99 to 4.21 Pd -0.34,-0.02,-0.24,+0.12,-0.45,+0.71,-0.31,+0.64
filling 2  50     14.34                P1           -125674.96083  0.0       O +0.11,+0.13,+0.13,+0.11 F |m| 0.08 to 0.13 Fe |m| 4.02 to 4.21 Pd -0.19,-0.04,-0.17,+0.12,+0.38,+0.71,-0.32,-0.64
filling 3  50     13.861               P1           -125667.78385  0.0       O +0.10,+0.06,+0.09,+0.07 F |m| 0.03 to 0.13 Fe |m| 0.02 to 4.12 Pd -0.03,-0.04,-0.04,-0.05,-0.06,+0.05,-0.03,+0.05

The same in HSE06+D4, polymorph S7
state      E (eV)         gap (eV)  moments (μB)
filling 2  -125498.61593  0.0       O +0.16,+0.15,+0.14,+0.16 F |m| 0.06 to 0.16 Fe |m| 0.88 to 4.15 Pd +0.13,+0.10,+0.12,-0.02,-0.01,+0.65,+0.10,+0.61
filling 1  -125498.37374  0.0       O +0.13,+0.13,+0.12,+0.13 F |m| 0.05 to 0.16 Fe |m| 0.94 to 4.14 Pd -0.20,+0.05,-0.16,-0.25,-0.24,+0.57,-0.11,+0.44
filling 3  -125492.72894  0.0       O +0.13,+0.11,+0.13,+0.03 F |m| 0.00 to 0.14 Fe |m| 0.04 to 4.07 Pd -0.03,+0.04,-0.01,+0.05,-0.03,+0.03,+0.04,-0.00

The primitive cell to which the supercells and wavevectors below refer, and its spins, polymorph S7
a =  -2.6068  -4.7673   0.0042  (Å; length 5.433)
b =  -5.4302  -0.0071   0.0260  (Å; length 5.430)
c =  -0.8238  -1.6146 -27.7156  (Å; length 27.775)
element  fractional position   moment (μB)
Fe       0.0395 0.1857 0.6141  +4.03
Fe       0.5401 0.8438 0.9030  +4.02
Fe       0.9834 0.0316 0.1102  +4.02
Fe       0.5281 0.7023 0.4034  +4.03
Fe       0.6540 0.8503 0.6852  +4.19
Fe       0.2552 0.3901 0.2551  +4.21
Fe       0.6175 0.7231 0.1812  +4.19
Fe       0.9271 0.1786 0.8320  +4.19
Fe       0.2904 0.5146 0.7586  +4.21
Fe       0.8874 0.0552 0.3302  +4.19
Pd       0.8368 0.5752 0.0096  +0.38
Pd       0.2258 0.4814 0.5073  +0.71
Pd       0.7211 0.4839 0.5119  -0.32
Pd       0.3367 0.5803 0.0075  -0.64
smaller moments, which no order below turns over: Pd -0.19, Pd -0.17, Pd +0.12
The search's lowest state had opposed moments. At least one of them, on Pd, is too small in this relaxed state to count among these spins, so every order below may lie above a state that keeps it.


The order that is called the lowest from here on, polymorph S7
uuuuuduududddduddduuuudddddd in 100/011/002

Orders of polymorph S7 that are left out of that ranking and of the fit
supercell    spins                         above parallel (meV a primitive cell)  why
100/011/002  dduuudududddduuddudddudduuuu  2629.570                               A shell's filling changed, in it or in its cell's parallel start.


Our DFT code, HSE06, polymorph S7, the lowest order, run in supercell 100/011/002
Crystal: 100 atoms, lattice volume = 1433.985 Å³
Magnetization: 24.5000 μB (536.2500 up, 511.7500 down)
Absolute magnetization: 101.5637 μB (∫|ρ↑−ρ↓|, with the PAW one-centre terms)
E sigma→0 (E₀):  -250996.833486 eV

Our DFT code, HSE06, polymorph S7, a rival (udddduuddddddddududdduduuuuu in 100/011/002), run in supercell 100/011/002
Crystal: 100 atoms, lattice volume = 1433.985 Å³
Magnetization: -30.0000 μB (509.0000 up, 539.0000 down)
Absolute magnetization: 101.3336 μB (∫|ρ↑−ρ↓|, with the PAW one-centre terms)
E sigma→0 (E₀):  -250996.590132 eV

That rival above the lowest order, polymorph S7. It is the closest among the orders that fit one supercell with the lowest, kept their moments before the hybrid and differ from it in the fitted pairs' alignments. The hybrid's difference is rounded to a hundredth of a meV
functional  meV a primitive cell
r²SCAN+U    45.094
HSE06       121.680
in the hybrid's run of the lowest order and of the rival, some moments turned over or changed size, so its difference can't be relied on to rank these two orders
a hybrid run here has next to no gap, so its net moment needn't follow its count of spins, and the difference can include a change of band filling

No Monte Carlo for polymorph S7, as the fit doesn't determine the couplings: it has under four orders
range of the orders' energies, a spin, over k_B (K): 634
a spin had nearly vanished in some of the runs, so this range can include the cost of losing it, and not only that of turning spins

The lowest order after its own relaxation in r²SCAN+U+D4, polymorph S7. A supercell has its own k-mesh, so this energy doesn't compare with the primitive cell's
state         atoms  volume (Å³ an atom)  space group  E (eV)         gap (eV)  moments (μB)
lowest order  100    14.481               P1           -251351.00048  0.0       O +0.07,+0.09,+0.07,+0.07,-0.15,+0.08,-0.12,-0.16 F |m| 0.00 to 0.14 Fe |m| 3.98 to 4.20 Pd |m| 0.20 to 0.75



Our DFT code, the lowest of the runs with spin–orbit coupling, polymorph S7. Fully relativistic potentials give this energy a zero of its own
Magnetization: |M| = 26.6783 μB,  M = (+18.8713, +0.0026, +18.8576) μB
E sigma→0 (E₀):  -251200.523205 eV
--- Hubbard shell moments (per corrected site; Tr N in electrons; μ in μ_B) ---
  shell 0 (Fe): Tr N=5.5774  μ_S=(+3.0778, +0.0003, +3.0775)  μ_L=(+0.0057, -0.0041, +0.0077)  μ=(+3.0835, -0.0038, +3.0852)
  shell 1 (Fe): Tr N=5.5988  μ_S=(+3.0627, -0.0000, +3.0634)  μ_L=(+0.0074, -0.0005, +0.0070)  μ=(+3.0701, -0.0005, +3.0704)
  shell 2 (Fe): Tr N=5.5941  μ_S=(+3.0661, +0.0001, +3.0666)  μ_L=(+0.0150, +0.0008, +0.0094)  μ=(+3.0811, +0.0008, +3.0760)
  shell 3 (Fe): Tr N=5.5971  μ_S=(+3.0601, -0.0002, +3.0603)  μ_L=(+0.0060, -0.0009, +0.0049)  μ=(+3.0661, -0.0011, +3.0652)
  shell 4 (Fe): Tr N=5.4773  μ_S=(+3.1424, +0.0000, +3.1425)  μ_L=(+0.0048, -0.0002, +0.0053)  μ=(+3.1472, -0.0002, +3.1478)
  (the other shells' lines are left out)

The calculations on polymorph S7 stopped here
The hybrid's relaxation didn't end.

Starting structure, polymorph S8, as r²SCAN+rVV10 relaxed it
atoms  volume (Å³ an atom)
50     14.013

Our DFT code, linear response in r²SCAN+U, polymorph S8, in a first state, with U in = Fe 4.0 eV, Pd 4.0 eV, cell repeated 1×1×1
Crystal: 50 atoms, lattice volume = 700.642 Å³
Fe (atom 32 and its equivalents): n₀ = 5.6771, χ₀ = -0.3019 eV⁻¹, χ = -0.1189 eV⁻¹, U = 5.085 eV
Fe (atom 33 and its equivalents): n₀ = 5.6701, χ₀ = -0.3126 eV⁻¹, χ = -0.1203 eV⁻¹, U = 5.109 eV
Fe (atom 34 and its equivalents): n₀ = 5.6810, χ₀ = -0.3541 eV⁻¹, χ = -0.1238 eV⁻¹, U = 5.232 eV
Fe (atom 35 and its equivalents): n₀ = 5.6724, χ₀ = -0.2907 eV⁻¹, χ = -0.1171 eV⁻¹, U = 5.090 eV
Fe (atom 36 and its equivalents): n₀ = 5.5427, χ₀ = -0.3084 eV⁻¹, χ = -0.1128 eV⁻¹, U = 5.612 eV
Fe (atom 37 and its equivalents): n₀ = 5.5968, χ₀ = -1.1727 eV⁻¹, χ = -0.1231 eV⁻¹, U = 7.294 eV
Fe (atom 38 and its equivalents): n₀ = 5.5386, χ₀ = -0.4038 eV⁻¹, χ = -0.1141 eV⁻¹, U = 6.293 eV
Fe (atom 39 and its equivalents): n₀ = 5.5500, χ₀ = -0.3414 eV⁻¹, χ = -0.1155 eV⁻¹, U = 5.741 eV
Fe (atom 40 and its equivalents): n₀ = 5.6115, χ₀ = -0.9879 eV⁻¹, χ = -0.1219 eV⁻¹, U = 7.213 eV
Fe (atom 41 and its equivalents): n₀ = 5.5344, χ₀ = -0.3419 eV⁻¹, χ = -0.1097 eV⁻¹, U = 6.163 eV
Pd (atom 42 and its equivalents): n₀ = 9.2401, χ₀ = -0.2199 eV⁻¹, χ = -0.1125 eV⁻¹, U = 4.329 eV
Pd (atom 43 and its equivalents): n₀ = 9.2618, χ₀ = -0.1989 eV⁻¹, χ = -0.1067 eV⁻¹, U = 4.348 eV
Pd (atom 44 and its equivalents): n₀ = 9.2425, χ₀ = -0.2072 eV⁻¹, χ = -0.1103 eV⁻¹, U = 4.209 eV
Pd (atom 45 and its equivalents): n₀ = 9.2109, χ₀ = -0.2081 eV⁻¹, χ = -0.1088 eV⁻¹, U = 4.427 eV
Pd (atom 46 and its equivalents): n₀ = 9.2216, χ₀ = -0.2152 eV⁻¹, χ = -0.1109 eV⁻¹, U = 4.402 eV
Pd (atom 47 and its equivalents): n₀ = 9.0419, χ₀ = -0.1931 eV⁻¹, χ = -0.1131 eV⁻¹, U = 3.665 eV
Pd (atom 48 and its equivalents): n₀ = 9.2218, χ₀ = -0.2548 eV⁻¹, χ = -0.1115 eV⁻¹, U = 5.048 eV
Pd (atom 49 and its equivalents): n₀ = 9.0333, χ₀ = -0.1978 eV⁻¹, χ = -0.1142 eV⁻¹, U = 3.680 eV

Our DFT code, linear response in r²SCAN+U, polymorph S8, in the lowest state of the search below, with U in = Fe 5.88 eV, Pd 4.26 eV, cell repeated 1×1×1
Crystal: 50 atoms, lattice volume = 700.642 Å³
The response gave no U.



Occupation-matrix control in r²SCAN+U, polymorph S8, Fe with 6 electrons: 6 of 9 starts converged (the shell has 5 high-spin fillings), and the lowest 6 are listed
start                         above lowest (eV an ion)  gap (eV)  moments (μB)
↑ z2 xz yz x2-y2 xy, ↓ z2     0.0000                    0.00      O |m| 0.11 to 0.12 F |m| 0.05 to 0.13 Fe |m| 3.99 to 4.19 Pd |m| 0.05 to 0.41
↑ z2 xz yz x2-y2 xy, ↓ x2-y2  0.0002                    0.00      O |m| 0.11 to 0.12 F |m| 0.05 to 0.13 Fe |m| 3.99 to 4.19 Pd |m| 0.05 to 0.41
↑ z2 xz yz x2-y2 xy, ↓ yz     0.1368                    0.00      O |m| 0.00 to 0.12 F |m| 0.01 to 0.13 Fe |m| 1.69 to 4.21 Pd |m| 0.02 to 0.41
↑ z2 xz yz x2-y2 xy, ↓ xy     0.1485                    0.00      O |m| 0.01 to 0.13 F |m| 0.00 to 0.13 Fe |m| 1.68 to 4.22 Pd |m| 0.02 to 0.32
↑ z2 xz yz x2-y2 xy, ↓ xz     0.1504                    0.00      O |m| 0.00 to 0.13 F |m| 0.00 to 0.13 Fe |m| 0.01 to 4.21 Pd |m| 0.00 to 0.29
↑ xz yz x2-y2 xy, ↓ xz xy     0.9765                    0.00      O |m| 0.04 to 0.11 F |m| 0.00 to 0.13 Fe |m| 0.88 to 4.18 Pd |m| 0.03 to 0.37

Occupation-matrix control in r²SCAN+U, polymorph S8, Pd with 9 electrons on six of the cell's eight Pd ions, over which the whole cell's energy is shared, while the others start as they last ended: 4 of 5 starts converged (the shell has 5 high-spin fillings), and the lowest 4 are listed. Heights are counted from the state that the search began with, which lies below them all
start                                  above lowest (eV an ion)  gap (eV)  moments (μB)
↑ z2 xz yz x2-y2 xy, ↓ z2 yz x2-y2 xy  0.0011                    0.00      O |m| 0.11 to 0.13 F |m| 0.05 to 0.13 Fe |m| 4.01 to 4.19 Pd |m| 0.15 to 0.32
↑ z2 xz yz x2-y2 xy, ↓ xz yz x2-y2 xy  0.9313                    0.00      O |m| 0.04 to 0.13 F |m| 0.00 to 0.13 Fe |m| 0.93 to 4.19 Pd |m| 0.03 to 0.28
↑ z2 xz yz x2-y2 xy, ↓ z2 xz yz xy     1.2271                    0.00      O |m| 0.01 to 0.12 F |m| 0.01 to 0.13 Fe |m| 0.01 to 4.18 Pd |m| 0.01 to 0.36
↑ z2 xz yz x2-y2 xy, ↓ z2 xz x2-y2 xy  1.2570                    0.00      O |m| 0.05 to 0.10 F |m| 0.02 to 0.13 Fe |m| 0.91 to 4.18 Pd |m| 0.01 to 0.23

Occupation-matrix control in r²SCAN+U, polymorph S8, Pd with 8 electrons on two of the cell's eight Pd ions, over which the whole cell's energy is shared, while the others start as they last ended: 12 of 12 starts converged (the shell has 10 high-spin fillings), and the lowest 10 are listed
start                               above lowest (eV an ion)  gap (eV)  moments (μB)
↑ z2 yz x2-y2 xy, ↓ z2 yz x2-y2 xy  0.0000                    0.00      O |m| 0.11 to 0.12 F |m| 0.06 to 0.13 Fe |m| 3.98 to 4.19 Pd |m| 0.05 to 0.42
↑ z2 xz yz x2-y2 xy, ↓ z2 x2-y2 xy  0.6249                    0.00      O |m| 0.05 to 0.12 F |m| 0.01 to 0.13 Fe |m| 1.72 to 4.20 Pd |m| 0.02 to 0.41
↑ z2 xz yz x2-y2 xy, ↓ z2 xz yz     0.7114                    0.00      O |m| 0.02 to 0.13 F |m| 0.01 to 0.13 Fe |m| 1.66 to 4.21 Pd |m| 0.00 to 0.20
↑ z2 xz yz x2-y2 xy, ↓ xz yz x2-y2  0.7329                    0.00      O |m| 0.04 to 0.14 F |m| 0.00 to 0.13 Fe |m| 1.72 to 4.21 Pd |m| 0.02 to 0.21
↑ z2 xz yz x2-y2 xy, ↓ yz x2-y2 xy  0.8851                    0.00      O |m| 0.06 to 0.12 F |m| 0.05 to 0.13 Fe |m| 1.49 to 4.20 Pd |m| 0.03 to 0.27
↑ z2 xz yz x2-y2 xy, ↓ xz yz xy     1.3896                    0.00      O |m| 0.01 to 0.12 F |m| 0.00 to 0.13 Fe |m| 1.67 to 4.22 Pd |m| 0.01 to 0.08
↑ z2 xz yz x2-y2 xy, ↓ xz x2-y2 xy  1.5390                    0.00      O |m| 0.02 to 0.12 F |m| 0.01 to 0.13 Fe |m| 0.02 to 4.22 Pd |m| 0.05 to 0.36
↑ z2 xz yz x2-y2 xy, ↓ z2 yz x2-y2  1.7060                    0.00      O |m| 0.08 to 0.12 F |m| 0.04 to 0.13 Fe |m| 0.24 to 4.20 Pd |m| 0.01 to 0.18
↑ z2 xz yz x2-y2 xy, ↓ z2 yz xy     1.7664                    0.00      O |m| 0.01 to 0.12 F |m| 0.01 to 0.13 Fe |m| 0.96 to 4.19 Pd |m| 0.01 to 0.33
↑ xz yz x2-y2 xy, ↓ xz yz x2-y2 xy  2.3575                    0.00      O |m| 0.07 to 0.12 F |m| 0.01 to 0.13 Fe |m| 1.27 to 4.18 Pd |m| 0.01 to 0.25

U-ramping in r²SCAN+U, polymorph S8
share of U  E (eV)         gap (eV)
0           -125697.29409  0.0
0.1         -125694.17903  0.0
0.2         -125691.13975  0.0
0.4         -125685.26168  0.0
0.6         -125679.6523   0.0
0.8         -125674.31813  0.0
1           -125669.30718  0.0

The routes to the ground state at that U, polymorph S8. Each is named for its start, which the run is free to leave. The fillings tried have the nominal charge's count of electrons, or one within an electron of it. Where none of them beat the state that the search began with, an element's lowest filling is that state's
route                          E (eV)         gap (eV)  moments (μB)
lowest of all                  -125669.49347  0.0       O +0.12,+0.11,+0.12,-0.07 F |m| 0.00 to 0.13 Fe |m| 3.67 to 4.20 Pd +0.05,-0.07,+0.02,-0.41,+0.14,+0.31,-0.10,-0.11
each element's lowest filling  -125667.56565  0.0       O +0.10,+0.08,+0.13,+0.12 F |m| 0.05 to 0.13 Fe |m| 1.43 to 4.20 Pd -0.27,-0.06,-0.07,-0.29,-0.12,+0.21,+0.06,+0.26
Our code's search              -125669.49347  0.0       O +0.12,+0.11,+0.12,-0.07 F |m| 0.00 to 0.13 Fe |m| 3.67 to 4.20 Pd +0.05,-0.07,+0.02,-0.41,+0.14,+0.31,-0.10,-0.11
U-ramping                      -125669.30718  0.0       O +0.12,+0.12,+0.11,+0.11 F |m| 0.05 to 0.13 Fe |m| 3.99 to 4.19 Pd -0.15,-0.05,-0.21,-0.41,-0.16,+0.29,-0.05,+0.27

Unlike fillings after relaxation of the cell and atoms in r²SCAN+U+D4, polymorph S8. The spin orders are calculated on filling 3
state      atoms  volume (Å³ an atom)  space group  E (eV)         gap (eV)  moments (μB)
filling 1  50     14.48                P1           -125673.58358  0.0       O +0.14,+0.13,+0.10,+0.03 F |m| 0.01 to 0.13 Fe |m| 3.44 to 4.21 Pd -0.00,-0.18,+0.01,+0.16,+0.02,+0.60,-0.31,+0.04
filling 2  50     14.459               P1           -125673.64783  0.0       O +0.14,+0.13,+0.08,+0.03 F |m| 0.01 to 0.13 Fe |m| 3.44 to 4.21 Pd -0.00,-0.09,+0.01,-0.56,+0.02,+0.46,-0.10,+0.04
filling 3  50     14.262               P1           -125673.75776  0.0       O +0.03,+0.08,+0.11,+0.13 F |m| 0.01 to 0.13 Fe |m| 3.45 to 4.22 Pd +0.03,-0.12,+0.01,-0.58,+0.03,+0.64,-0.15,+0.02

The same in HSE06+D4, polymorph S8
state      E (eV)         gap (eV)  moments (μB)
filling 3  -125504.76955  0.0       O +0.06,+0.12,+0.14,+0.16 F |m| 0.03 to 0.16 Fe |m| 3.54 to 4.17 Pd +0.03,-0.05,+0.02,-0.38,+0.00,+0.39,-0.05,+0.01
filling 2  -125499.31828  0.0       O +0.15,+0.14,+0.12,+0.05 F |m| 0.02 to 0.16 Fe |m| 0.93 to 4.13 Pd +0.01,-0.03,+0.03,-0.31,+0.02,+0.09,+0.01,+0.01
filling 1  -125498.70598  0.0       O +0.17,-0.13,+0.10,+0.05 F |m| 0.00 to 0.16 Fe |m| 0.93 to 4.14 Pd +0.01,+0.06,+0.03,+0.07,+0.02,+0.47,-0.09,+0.01

The primitive cell to which the supercells and wavevectors below refer, and its spins, polymorph S8
a =   5.4408   0.0234  -0.0022  (Å; length 5.441)
b =   2.6339   4.7624  -0.0360  (Å; length 5.442)
c =   1.0561   1.9311  27.5716  (Å; length 27.659)
element  fractional position   moment (μB)
Fe       0.8000 0.9641 0.3825  +4.06
Fe       0.1335 0.4805 0.1001  +3.45
Fe       0.9748 0.0108 0.8933  +4.03
Fe       0.3246 0.4679 0.5959  +4.02
Fe       0.1286 0.3561 0.3111  +4.19
Fe       0.6298 0.7375 0.7460  +4.22
Fe       0.2948 0.3737 0.8207  +4.21
Fe       0.8010 0.0855 0.1668  +4.14
Fe       0.4738 0.7121 0.2382  +4.19
Fe       0.9697 0.1057 0.6702  +4.19
Pd       0.0236 0.2783 0.4865  -0.58
Pd       0.5241 0.7740 0.4922  +0.64
smaller moments, which no order below turns over: Pd -0.12, Pd -0.14
The search's lowest state has them antiparallel. They are parallel in all that follows, which therefore isn't the ground state.

Collinear spin orders in r²SCAN+U, polymorph S8: the lowest 14 of 32, each against parallel spins in its own supercell (rows of the matrix on the primitive cell)
supercell    spins                     above parallel (meV a primitive cell)  gap (eV)
100/010/001  uuuududduddd              -665.708                               0.00
100/010/001  uuuuuududddd              -524.526                               0.00
100/010/001  uuuududddddd              -506.675                               0.00
100/010/001  uuuuduududdd              -489.980                               0.00
100/010/001  ududuududuuu              -404.998                               0.00
101/011/002  uuddududuuuddduuuuuudddu  -363.851                               0.00
100/010/001  uuuudduuuddd              -354.351                               0.00
100/010/001  ududduduuudu              -342.863                               0.00
101/011/002  dudduuuuudududdudddddudu  -326.885                               0.00
100/010/001  uududddduddu              -312.825                               0.00
100/010/001  ududdduududu              -312.562                               0.00
100/010/001  uuudduddduuu              -306.959                               0.00
101/011/002  duudududddduudduuududuud  -286.268                               0.00
100/010/001  uuuuuuduuddu              -282.142                               0.00

The order that is called the lowest from here on, polymorph S8
uuuududduddd in 100/010/001

Heisenberg fit, E = −Σ J s·s′ over pairs of unit spins within 7.0 Å, polymorph S8: 32 orders, rms energy 303.903 meV, rms miss of an order that is left out 23.109 meV
pair   distance (Å)  pairs a cell  J (meV)         error (meV)
Fe–Fe  3.51–3.71     7             -10.916         1.148
Fe–Fe  3.73–3.83     17            -15.851         0.807
Fe–Fe  4.81–4.97     3             1.186           1.579
Fe–Fe  5.02–5.17     11            -0.225          0.772
Fe–Fe  5.24–5.29     4             -0.476          1.251
Fe–Fe  5.44–5.51     30            -1.273          0.403
Fe–Fe  5.83–5.96     2             not determined
Fe–Fe  6.11–6.20     3             not determined
Fe–Fe  6.36–6.54     7             not determined
Fe–Fe  6.57–6.77     19            not determined
Fe–Fe  6.78–6.78     1             not determined
Fe–Fe  6.99–6.99     1             not determined
Fe–Pd  3.61–3.64     2             -0.558          3.162
Fe–Pd  3.92–3.96     2             -23.187         3.093
Fe–Pd  4.24–4.24     1             -4.197          3.932
Fe–Pd  4.52–4.72     4             -7.516          2.843
Fe–Pd  4.76–4.87     3             -4.288          2.268
Fe–Pd  5.10–5.12     2             not determined
Fe–Pd  5.61–5.75     3             not determined
Fe–Pd  5.85–5.85     1             not determined
Fe–Pd  6.31–6.49     5             not determined
Fe–Pd  6.60–6.74     2             not determined
Fe–Pd  6.85–6.94     4             not determined
Pd–Pd  2.75–2.77     2             13.853          2.600
Pd–Pd  4.69–4.70     2             0.203           2.564
Pd–Pd  5.44–5.51     6             not determined




Classical Monte Carlo on the fitted couplings, without anisotropy, polymorph S8. Those that aren't determined keep the damped fit's own values. The order parameter m is the root of the spins' share in their strongest wavevector, and the other columns are the largest cell's. χ is from the net moment's mean square with nothing subtracted, so in a cell with a net moment it grows with the cell
T (K)  m, 864 spins  m, 1536 spins  m, 3456 spins  C (k_B a spin)  χ (μB/T a spin)  net moment / saturation  wavevector
23.7   0.865         0.895          0.921          1.20            6.52             0.128                    0 0 0
31.4   0.838         0.873          0.826          1.11            3.86             0.113                    0 0 0
41.7   0.808         0.800          0.727          0.87            1.37             0.076                    0 0 0.5
51.6   0.827         0.721          0.807          1.02            2.11             0.107                    0 0 0
68.4   0.756         0.773          0.662          1.28            1.02             0.086                    0 0 0
84.6   0.743         0.684          0.622          1.23            0.683            0.078                    0 0 0
112    0.619         0.604          0.566          1.58            0.338            0.062                    0 0 0
149    0.510         0.483          0.429          1.49            0.0841           0.034                    0 0 0.5
184    0.298         0.244          0.186          1.33            0.0171           0.017                    0 0 0
244    0.216         0.169          0.121          0.44            0.00566          0.011                    0.083 0 0.5
302    0.205         0.158          0.110          0.26            0.00468          0.011                    0.083 0.083 0.5
401    0.199         0.153          0.104          0.16            0.00456          0.013                    0 0.083 0.5

Peaks in that Monte Carlo, polymorph S8
spins  peak of m's variance (K)  maximum of smoothed C (K)  its height (k_B a spin)
864    37.27                     160                        1.70
1536   110.11                    160                        1.58
3456   77.92                     172                        1.77
peak of m's variance for 8 sets of couplings drawn from the fit's errors, each cooled through half as many temperatures, 864 spins (K): 114.98, 40.9, 74.15, 116.22, 110.87, 74.44, 31.97, 92.45
their standard deviation (K): 32.76
m at the lowest temperature (2 K), from the smallest cell to the largest: 0.991, 0.984, 0.988
the largest cell's strongest wavevector at the 37 temperatures below the peak: 0 0 0 at 34; 0 0 0.5 at 3
its highest m there: 0.988
changes of that wavevector where m > 0.7: 33.72–36.19 K, [0.0, 0.0, 0.0] to [0.0, 0.0, 0.5]; 41.7–44.75 K, [0.0, 0.0, 0.5] to [0.0, 0.0, 0.0]
m stays large well above the peak of its variance, so that peak may lie below the temperature at which the order is lost

The lowest order after its own relaxation in r²SCAN+U+D4, polymorph S8
state         atoms  volume (Å³ an atom)  space group  E (eV)         gap (eV)  moments (μB)
lowest order  50     14.372               P1           -125674.43779  0.0       O +0.02,+0.06,+0.09,+0.14 Fe |m| 3.42 to 4.18 Pd +0.00,-0.23,-0.02,-0.64,-0.05,-0.75,-0.25,+0.08



Our DFT code, the lowest of the runs with spin–orbit coupling, polymorph S8. Fully relativistic potentials give this energy a zero of its own.
  r²SCAN+U gives a shell that isn't half full too little orbital moment, in an f shell by several times, so its orbital and total
  moments here are unreliable
Magnetization: |M| = 6.5676 μB,  M = (+4.6521, +4.6356, +0.0422) μB
E sigma→0 (E₀):  -125599.133580 eV
--- Hubbard shell moments (per corrected site; Tr N in electrons; μ in μ_B) ---
  shell 0 (Fe): Tr N=5.5709  μ_S=(+3.0793, +3.0791, +0.0005)  μ_L=(+0.0059, +0.0066, -0.0015)  μ=(+3.0852, +3.0858, -0.0010)
  shell 1 (Fe): Tr N=6.1275  μ_S=(+2.7002, +2.7006, +0.0005)  μ_L=(+0.0286, +0.0448, -0.0024)  μ=(+2.7288, +2.7453, -0.0019)
  shell 2 (Fe): Tr N=5.5849  μ_S=(+3.0701, +3.0701, +0.0001)  μ_L=(+0.0090, +0.0105, +0.0014)  μ=(+3.0792, +3.0806, +0.0014)
  shell 3 (Fe): Tr N=5.5849  μ_S=(+3.0682, +3.0682, +0.0004)  μ_L=(+0.0064, +0.0081, -0.0012)  μ=(+3.0746, +3.0764, -0.0008)
  shell 4 (Fe): Tr N=5.4801  μ_S=(-3.1386, -3.1386, +0.0000)  μ_L=(-0.0048, -0.0046, -0.0001)  μ=(-3.1435, -3.1432, -0.0001)
  (the other shells' lines are left out)

On the structure relaxed in HSE06+D4, polymorph S8 (50 atoms, P1, 13.363 Å³ an atom). The gaps are between the points of a coarse k-mesh, and so are upper limits
method and order          E (eV)         gap (eV)  net moment (μB)  moments (μB)
HSE06+D4, lowest order    -125505.27698  0.0       8.44             O +0.07,+0.13,+0.12,+0.16 Fe |m| 3.54 to 4.11 Pd -0.00,+0.00,+0.00,-0.15,-0.02,+0.03,-0.00,+0.01
HSE06+D4, parallel spins  -125504.1832   0.0       48.44            O +0.07,+0.14,+0.12,+0.16 F |m| 0.04 to 0.17 Fe |m| 3.59 to 4.15 Pd -0.00,+0.01,+0.00,-0.14,-0.01,+0.04,+0.00,+0.02
runs in which some moments turned over or changed size, to under a third, and which so ended in another state than they started in: that relaxation

The lowest order's own cell after that relaxation, and its moments over 0.3 μB, polymorph S8. Some moments turned over or were lost in that relaxation, so this is no longer the lowest order
a =   5.3443   0.0243   0.0027  (Å; length 5.344)
b =   2.5882   4.6825  -0.0256  (Å; length 5.350)
c =   1.0618   1.9396  26.7554  (Å; length 26.847)
element  fractional position   moment (μB)
Fe       0.8108 0.9671 0.3816  +3.93
Fe       0.1424 0.4612 0.1004  +1.73
Fe       0.9730 0.0111 0.8918  +3.90
Fe       0.3184 0.4673 0.5958  +3.82
Fe       0.1393 0.3592 0.3113  -0.87
Fe       0.6218 0.7374 0.7452  +4.12
Fe       0.2881 0.3759 0.8195  -0.84
Fe       0.8060 0.0870 0.1703  -0.90
Fe       0.4772 0.7182 0.2410  +0.88
Fe       0.9648 0.1048 0.6692  -0.86

Our DFT code, HSE06+D4, polymorph S8: the lowest order once more, with slower mixing, since none of the final hybrid runs ended in it. It is on the structure that r²SCAN+U+D4 relaxed, at 500 eV and on a 3×3×1 k-mesh
It didn't reach self-consistency.
